# A search under pressure: ErAs3O9

DFT here is VASP in r²SCAN+rVV10.

S522 at 11 GPa, as DFT relaxed it:
R3m; a 9.325, b 9.325, c 9.872, α 90.0, β 90.0, γ 120.0
Er 3a 0.000 0.000 0.045
Er 3a 0.000 0.000 0.633
As 18c 0.019 0.687 0.473
O 9b 0.243 0.757 0.512
O 9b 0.808 0.192 0.422
O 18c 0.742 0.739 0.640
O 9b 0.093 0.186 0.442
O 9b 0.866 0.134 0.171
Er has 9 or 12 O at 2.33–2.56 Å; As has 6 O at 1.76–1.89 Å.

VASP's OSZICAR for S522 at 11 GPa, and the stress from its OUTCAR, to which the script adds a correction for the finite basis (the Pulay stress):
       N       E                     dE             d eps       ncg     rms          rms(c)
DAV:   1    -0.303710004508E+03   -0.30371E+03   -0.59483E+00  5928   0.193E+01    0.274E+00
DAV:   2    -0.303739016764E+03   -0.29012E-01   -0.42559E-01  5528   0.397E+00    0.163E+00
DAV:   3    -0.303738415978E+03    0.60079E-03   -0.73905E-02  6480   0.183E+00    0.347E-01
DAV:   4    -0.303738181829E+03    0.23415E-03   -0.53570E-03  5920   0.616E-01    0.150E-01
DAV:   5    -0.303738071525E+03    0.11030E-03   -0.13616E-03  6784   0.265E-01    0.372E-02
DAV:   6    -0.303738098188E+03   -0.26663E-04   -0.15633E-04  5360   0.827E-02    0.188E-02
DAV:   7    -0.303738109933E+03   -0.11746E-04   -0.12602E-05  3312   0.316E-02    0.660E-03
DAV:   8    -0.303738113001E+03   -0.30672E-05   -0.40694E-06  3224   0.283E-02
   1 F= -.30373811E+03 E0= -.30373811E+03  d E =-.438818E-40
  in kB     107.66865   107.66865   107.67129    -0.00000    -0.00000     0.00000
  external pressure =      107.67 kB  Pullay stress =        0.00 kB

S2 at 11 GPa, as DFT relaxed it:
P-3m1; a 8.240, b 8.240, c 4.666, α 90.0, β 90.0, γ 120.0
Er 2d 0.333 0.667 0.008
As 6h 0.000 0.673 0.500
O 6i 0.082 0.541 0.283
O 6i 0.252 0.126 0.721
O 6i 0.576 0.788 0.719
Er has 6 O at 2.20 Å; As has 6 O at 1.78–1.84 Å.

VASP's OSZICAR for S2 at 11 GPa, and the stress from its OUTCAR, to which the script adds a correction for the finite basis (the Pulay stress):
       N       E                     dE             d eps       ncg     rms          rms(c)
DAV:   1    -0.305526434444E+03   -0.30553E+03   -0.50841E+00  4992   0.177E+01    0.288E+00
DAV:   2    -0.305538035338E+03   -0.11601E-01   -0.46704E-01  5072   0.393E+00    0.176E+00
DAV:   3    -0.305537909173E+03    0.12616E-03   -0.93819E-02  5872   0.181E+00    0.505E-01
DAV:   4    -0.305535491902E+03    0.24173E-02   -0.99824E-03  5152   0.806E-01    0.261E-01
DAV:   5    -0.305535491229E+03    0.67268E-06   -0.27229E-03  5808   0.334E-01    0.470E-02
DAV:   6    -0.305535484298E+03    0.69309E-05   -0.24173E-04  4624   0.138E-01    0.174E-02
DAV:   7    -0.305535502218E+03   -0.17920E-04   -0.64254E-05  4208   0.480E-02    0.686E-03
DAV:   8    -0.305535500200E+03    0.20183E-05   -0.38006E-06  2664   0.242E-02
   1 F= -.30553550E+03 E0= -.30553550E+03  d E =-.139172E-25
  in kB     107.67671   107.67671   107.07717    -0.00000     0.00000     0.00000
  external pressure =      107.48 kB  Pullay stress =        0.00 kB

S8 at 11 GPa, as DFT relaxed it:
R-3m; a 8.235, b 8.235, c 13.948, α 90.0, β 90.0, γ 120.0
Er 6c 0.333 0.667 0.331
As 18g 0.674 0.667 0.167
O 18h 0.580 0.790 0.096
O 18h 0.750 0.875 0.242
O 18h 0.124 0.247 0.908
Er has 6 O at 2.20–2.21 Å; As has 6 O at 1.79–1.83 Å.

VASP's OSZICAR for S8 at 11 GPa, and the stress from its OUTCAR, to which the script adds a correction for the finite basis (the Pulay stress):
       N       E                     dE             d eps       ncg     rms          rms(c)
DAV:   1    -0.305325421885E+03   -0.30533E+03   -0.51500E+00  5912   0.178E+01    0.286E+00
DAV:   2    -0.305335947252E+03   -0.10525E-01   -0.44028E-01  5840   0.387E+00    0.174E+00
DAV:   3    -0.305335978347E+03   -0.31094E-04   -0.94294E-02  6992   0.186E+00    0.475E-01
DAV:   4    -0.305333659056E+03    0.23193E-02   -0.92396E-03  5864   0.802E-01    0.255E-01
DAV:   5    -0.305333670812E+03   -0.11756E-04   -0.30096E-03  6888   0.349E-01    0.479E-02
DAV:   6    -0.305333663999E+03    0.68130E-05   -0.30433E-04  5448   0.149E-01    0.189E-02
DAV:   7    -0.305333686846E+03   -0.22847E-04   -0.64823E-05  5088   0.521E-02    0.733E-03
DAV:   8    -0.305333684746E+03    0.21002E-05   -0.46845E-06  3168   0.276E-02
   1 F= -.30533368E+03 E0= -.30533368E+03  d E =-.127251E-12
  in kB     107.70233   107.70233   106.20189     0.00000     0.00000     0.00000
  external pressure =      107.20 kB  Pullay stress =        0.00 kB

ErAsO4 at 11 GPa, as DFT relaxed it:
I41/a (origin choice 1); a 4.867, b 4.867, c 10.791, α 90.0, β 90.0, γ 90.0
Er 4b 0.500 0.000 0.250
As 4a 0.000 0.500 0.250
O 16f 0.248 0.847 0.669
Er has 8 O at 2.25–2.30 Å; As has 4 O at 1.68 Å.

VASP's OSZICAR for ErAsO4 at 11 GPa, and the stress from its OUTCAR, to which the script adds a correction for the finite basis (the Pulay stress):
       N       E                     dE             d eps       ncg     rms          rms(c)
DAV:   1    -0.174142922871E+03   -0.17414E+03   -0.36357E+00  9148   0.229E+01    0.292E+00
DAV:   2    -0.174128048940E+03    0.14874E-01   -0.33274E-01  8876   0.667E+00    0.153E+00
DAV:   3    -0.174131526486E+03   -0.34775E-02   -0.65463E-02 10156   0.226E+00    0.567E-01
DAV:   4    -0.174131378402E+03    0.14808E-03   -0.40328E-03  9196   0.532E-01    0.216E-01
DAV:   5    -0.174131404763E+03   -0.26361E-04   -0.33359E-04  9612   0.265E-01    0.371E-02
DAV:   6    -0.174131408927E+03   -0.41639E-05   -0.54567E-05  8636   0.668E-02    0.183E-02
DAV:   7    -0.174131408003E+03    0.92389E-06   -0.30540E-06  4612   0.393E-02
   1 F= -.17413141E+03 E0= -.17413141E+03  d E =-.835634E-33
  in kB     108.33378   108.33378   108.11943     0.00158     0.00000     0.00000
  external pressure =      108.26 kB  Pullay stress =        0.00 kB

As2O5 at 11 GPa, as DFT relaxed it:
P-1; a 4.649, b 4.700, c 6.979, α 102.9, β 107.5, γ 99.5
As 2i 0.192 0.587 0.197
As 2i 0.317 0.790 0.681
O 2i 0.404 0.916 0.147
O 2i 0.568 0.534 0.332
O 2i 0.831 0.644 0.051
O 2i 0.990 0.741 0.738
O 2i 0.801 0.161 0.562
As has 4 or 6 O at 1.66–1.85 Å.

VASP's OSZICAR for As2O5 at 11 GPa, and the stress from its OUTCAR, to which the script adds a correction for the finite basis (the Pulay stress):
       N       E                     dE             d eps       ncg     rms          rms(c)
DAV:   1    -0.131561327791E+03   -0.13156E+03   -0.32533E+00 12464   0.203E+01    0.181E+00
DAV:   2    -0.131571194576E+03   -0.98668E-02   -0.32223E-01 14608   0.649E+00    0.857E-01
DAV:   3    -0.131573899276E+03   -0.27047E-02   -0.51252E-02 13800   0.212E+00    0.363E-01
DAV:   4    -0.131573909654E+03   -0.10378E-04   -0.33132E-03 13416   0.729E-01    0.121E-01
DAV:   5    -0.131573932920E+03   -0.23266E-04   -0.48990E-04 12312   0.302E-01    0.263E-02
DAV:   6    -0.131573953222E+03   -0.20302E-04   -0.13358E-04 12824   0.185E-01    0.147E-02
DAV:   7    -0.131573963022E+03   -0.97993E-05   -0.42158E-05 11216   0.102E-01    0.696E-03
DAV:   8    -0.131573967043E+03   -0.40215E-05   -0.15963E-05  7592   0.496E-02
   1 F= -.13157397E+03 E0= -.13157397E+03  d E =-.658256E-34
  in kB     106.80109   107.05190   106.90984    -0.06710     0.01090    -0.07189
  external pressure =      106.92 kB  Pullay stress =        0.00 kB
